# Optical properties: K2CrPdO5, polymorph S10

The nominal charges in K2CrPdO5 are K +1, Cr +6, Pd +2 and O -2.

Optical properties of K2CrPdO5 in polymorph S10
Structure: S10 (P1), 36 atoms
Method: independent electrons in r²SCAN+rVV10, shifted by 1.22 eV to HSE06's gap
Left out: excitons, local fields (not in the ±; a field response has them), transitions that need a phonon, spin–orbit coupling in the spectrum, bands over 23 eV up
Not converged: absorption just above the edge, and so its onset and a film's efficiency
Not in the ±: HSE06's gap may not have fully settled, as a run with more cycles gives a slightly different one


VASP, diagonal of the static dielectric tensor before the shift (principal values and birefringence use the whole tensor)
     E(ev)        X           Y           Z
    0.000000    4.231597    4.515119    4.743073

VASP, HSE06's levels at the band edges (eV)
 k-point     5 :       0.0000    0.0000    0.5000
  band No.  band energies     occupation
    159       2.0907      2.00000
    160       2.4556      2.00000
    161       4.2048      0.00000
    162       4.3076      0.00000
 k-point     9 :       0.5000    0.0000    0.5000
  band No.  band energies     occupation
    159       1.5824      2.00000
    160       1.7621      2.00000
    161       4.1579      0.00000
    162       4.2474      0.00000

Direct transitions in r²SCAN+rVV10, with oscillator strengths f along x, y, z
lowest: 0.524 eV at (0, 0, 0.5), (Pd d 82% and O p 16%) → (Cr d 54%, O p 27% and Pd d 15%), f = 0.0019, 0.0016, 0.0003
no single one among the 20 lowest at each point (from at most the 11 highest filled bands to at most the 7 lowest empty ones) has f ≥ 0.05

First and highest prominent peaks of the mean ε₂ below 12 eV
5.02 eV: 4.74, O p → Cr d 37% and O p → O p 17%
7.02 eV: 3.51, O p → Cr d 30% and O p → O p 22%
8.12 eV: 4.60, O p → Cr d 34% and O p → O p 21%

Highest prominent peak of the loss function below 24 eV
10.6 eV: 0.82

Colour of daylight after 10 µm (CIELAB)
after the shift: L* 40, a* 71, b* 68
with no shift: L* 0, a* 0, b* 0

Values (± is the change between k-meshes, and at least the last digit)
Gap in r²SCAN+rVV10 (eV): 0.48
Gap in HSE06 (eV): 1.70 ± 0.01
Least direct gap after the shift (eV): 1.75 ± 0.01
Gap in HSE06 with r²SCAN's spin–orbit change (eV): 1.70 ± 0.01
Mean electronic permittivity after the shift: 3.83 ± 0.01
Most that the missing bands could add to it, by the sum rule: 0.68
Mean permittivity with no shift: 4.50
Mean index at 1064 nm: 1.985 ± 0.001
Birefringence at 1064 nm without local fields: 0.119 ± 0.001
Energy at which absorption first reaches 1 per µm (eV): 2.63 ± 0.03
Absorption 0.5 eV above the least direct gap (1/µm): 0.7 ± 0.1
Exciton's radius in the hydrogen model (Å): 1.6 (under the model's least radius, 8; binding: no value)
Ideal solar efficiency of a 500 nm film (%): 10.2 ± 0.5
Solar limit of a perfect absorber with the same gap (%): 28.9 ± 0.1



Wall time and hardware
Rough PBE steps, only to start the orbitals (for the spectrum), in VASP at 600 eV, 36 atoms of S10 (P1), 14 k-points, 194 bands: 389 s on 16 CPU cores (AMD EPYC)
r²SCAN+rVV10, self-consistent (for the spectrum), in VASP at 600 eV, 36 atoms of S10 (P1), 14 k-points, 194 bands: 597 s on 16 CPU cores (AMD EPYC)
r²SCAN+rVV10, dielectric function at the held density (for the spectrum), in VASP at 600 eV, 36 atoms of S10 (P1), 6 k-points, 344 bands: 255 s on 16 CPU cores (AMD EPYC)
r²SCAN+rVV10, dielectric function at the held density (for the spectrum), in VASP at 600 eV, 36 atoms of S10 (P1), 24 k-points, 352 bands: 887 s on 16 CPU cores (AMD EPYC)
r²SCAN+rVV10, dipoles at single k-points at the held density (for the spectrum), in VASP at 600 eV, 36 atoms of S10 (P1), 4 k-points, 208 bands: 170 s on 16 CPU cores (AMD EPYC)
Rough PBE steps, only to start the orbitals (for HSE06's gap), in VASP at 500 eV, 36 atoms of S10 (P1), 8 k-points, 194 bands: 221 s on 16 CPU cores (AMD EPYC)
r²SCAN, self-consistent (for HSE06's gap), in VASP at 500 eV, 36 atoms of S10 (P1), 8 k-points, 194 bands: 241 s on 16 CPU cores (AMD EPYC)
r²SCAN, continued with the band edges' points (for HSE06's gap), in VASP at 500 eV, 36 atoms of S10 (P1), 9 k-points, 194 bands: 208 s on 16 CPU cores (AMD EPYC)
HSE06, self-consistent from converged r²SCAN orbitals (for HSE06's gap), in VASP at 500 eV, 36 atoms of S10 (P1), 9 k-points, 192 bands: 7429 s on 16 CPU cores (AMD EPYC)
Rough PBE steps, only to start the orbitals (for the error bar of HSE06's gap), in VASP at 500 eV, 36 atoms of S10 (P1), 4 k-points, 196 bands: 76 s on 16 CPU cores (AMD EPYC)
r²SCAN, self-consistent (for the error bar of HSE06's gap), in VASP at 500 eV, 36 atoms of S10 (P1), 4 k-points, 196 bands: 112 s on 16 CPU cores (AMD EPYC)
r²SCAN, continued with the band edges' points (for the error bar of HSE06's gap), in VASP at 500 eV, 36 atoms of S10 (P1), 6 k-points, 194 bands: 121 s on 16 CPU cores (AMD EPYC)
HSE06, self-consistent from converged r²SCAN orbitals (for the error bar of HSE06's gap), in VASP at 500 eV, 36 atoms of S10 (P1), 6 k-points, 192 bands: 1886 s on 16 CPU cores (AMD EPYC)
Rough PBE steps, only to start the orbitals (for the spin–orbit change), in VASP at 500 eV, 36 atoms of S10 (P1), 4 k-points, 193 bands: 103 s on 16 CPU cores (AMD EPYC)
r²SCAN, self-consistent (for the spin–orbit change), in VASP at 500 eV, 36 atoms of S10 (P1), 4 k-points, 193 bands: 141 s on 16 CPU cores (AMD EPYC)
r²SCAN, continued with the band edges' points (for the spin–orbit change), in VASP at 500 eV, 36 atoms of S10 (P1), 6 k-points, 194 bands: 163 s on 16 CPU cores (AMD EPYC)
Rough PBE steps, only to start the orbitals of spinors (for the spin–orbit change), in VASP at 500 eV, 36 atoms of S10 (P1), 4 k-points, 386 bands: 474 s on 16 CPU cores (AMD EPYC)
r²SCAN with spin–orbit coupling, self-consistent (for the spin–orbit change), in VASP at 500 eV, 36 atoms of S10 (P1), 4 k-points, 386 bands: 1757 s on 16 CPU cores (AMD EPYC)
r²SCAN with spin–orbit coupling, continued with the band edges' points (for the spin–orbit change), in VASP at 500 eV, 36 atoms of S10 (P1), 6 k-points, 386 bands: 764 s on 16 CPU cores (AMD EPYC)

Further known sources of error: the limited number of empty bands; the electrons' incomplete convergence.
